# Optical properties: Ba12Mg7Be2As6Cl24, polymorph F3

The nominal charges in Ba12Mg7Be2As6Cl24 are Ba +2, Mg +2, Be +2, As -3 and Cl -1.

Optical properties of Ba12Mg7Be2As6Cl24 in polymorph F3
Structure: F3-1 (P1), 51 atoms, standing for 100% of the weight at 300 K
That share includes any other orderings that were assigned to it
Method: independent electrons in r²SCAN+rVV10, shifted by 0.36 eV to HSE06's gap
Left out: excitons, local fields (not in the ±; a field response has them), transitions that need a phonon, spin–orbit coupling in the spectrum, bands over 19 eV up
Not converged: absorption just above the edge, and so its onset and a film's efficiency


VASP, diagonal of the static dielectric tensor before the shift (principal values and birefringence use the whole tensor)
     E(ev)        X           Y           Z
    0.000000    4.409162    4.415489    3.933339

VASP, HSE06's levels at the band edges (eV)
 k-point     1 :       0.0000    0.0000    0.0000
  band No.  band energies     occupation
    197       2.8449      2.00000
    198       3.2141      2.00000
    199       5.9808      0.00000
    200       5.9844      0.00000
 k-point     5 :       0.5000    0.0000    0.5000
  band No.  band energies     occupation
    197       2.6582      2.00000
    198       2.9446      2.00000
    199       5.6492      0.00000
    200       6.1130      0.00000

Direct transitions in r²SCAN+rVV10, with oscillator strengths f along x, y, z
lowest: 2.331 eV at (0.5, 0, 0.5), (As p 87%) → (Be p 25%, Ba d 23%, As p 13% and As d 13%), f = 0.0019, 0.0961, 0.0001

First and highest prominent peaks of the mean ε₂ below 13 eV
4.72 eV: 3.59, As p → Ba d 42%
8.18 eV: 4.90, Cl p → Ba d 45%

Highest prominent peak of the loss function below 19 eV
13.1 eV: 0.78

Colour of daylight after 10 µm (CIELAB)
after the shift: L* 100, a* -23, b* 58
with no shift: L* 88, a* 14, b* 145

Values (± is the change between k-meshes, and at least the last digit)
Gap in r²SCAN+rVV10 (eV): 2.08
Gap in HSE06 (eV): 2.44 ± 0.02
Least direct gap after the shift (eV): 2.69 ± 0.02
Gap in HSE06 with r²SCAN's spin–orbit change (eV): 2.42 ± 0.02
Mean electronic permittivity after the shift: 4.08 ± 0.02
Most that the missing bands could add to it, by the sum rule: 0.25
Mean permittivity with no shift: 4.25
Mean index at 589 nm: 2.133 ± 0.009
Birefringence at 589 nm without local fields: 0.181 ± 0.008
Abbe number: 9 ± 1
Energy at which absorption first reaches 1 per µm (eV): 2.70 ± 0.02
Absorption 0.5 eV above the least direct gap (1/µm): 6.3 ± 0.8
Exciton's radius in the hydrogen model (Å): 4.7 (under the model's least radius, 8; binding: no value)
Ideal solar efficiency of a 500 nm film (%): 6.7 ± 0.3
Solar limit of a perfect absorber with the same gap (%): 13.8 ± 0.5

Wall time and hardware
Rough PBE steps, only to start the orbitals (for the spectrum), in VASP at 600 eV, 51 atoms of F3-1 (P1), 4 k-points, 244 bands: 529 s on 16 CPU cores (AMD EPYC)
r²SCAN+rVV10, self-consistent (for the spectrum), in VASP at 600 eV, 51 atoms of F3-1 (P1), 4 k-points, 244 bands: 1015 s on 16 CPU cores (AMD EPYC)
r²SCAN+rVV10, dielectric function at the held density (for the spectrum), in VASP at 600 eV, 51 atoms of F3-1 (P1), 3 k-points, 608 bands: 835 s on 16 CPU cores (AMD EPYC)
r²SCAN+rVV10, dielectric function at the held density (for the spectrum), in VASP at 600 eV, 51 atoms of F3-1 (P1), 12 k-points, 608 bands: 3370 s on 16 CPU cores (AMD EPYC)
r²SCAN+rVV10, dipoles at single k-points at the held density (for the spectrum), in VASP at 600 eV, 51 atoms of F3-1 (P1), 3 k-points, 256 bands: 1021 s on 16 CPU cores (AMD EPYC)
Rough PBE steps, only to start the orbitals (for HSE06's gap), in VASP at 500 eV, 51 atoms of F3-1 (P1), 4 k-points, 244 bands: 296 s on 16 CPU cores (Intel(R) Xeon(R) Processor @ 2.80GHz)
r²SCAN, self-consistent (for HSE06's gap), in VASP at 500 eV, 51 atoms of F3-1 (P1), 4 k-points, 244 bands: 374 s on 16 CPU cores (Intel(R) Xeon(R) Processor @ 2.80GHz)
r²SCAN, continued with the band edges' points (for HSE06's gap), in VASP at 500 eV, 51 atoms of F3-1 (P1), 5 k-points, 244 bands: 480 s on 16 CPU cores (Intel(R) Xeon(R) Processor @ 2.80GHz)
HSE06, self-consistent from converged r²SCAN orbitals (for HSE06's gap), in VASP at 500 eV, 51 atoms of F3-1 (P1), 5 k-points, 256 bands: 4530 s on 16 CPU cores (Intel(R) Xeon(R) Processor @ 2.80GHz)
Rough PBE steps, only to start the orbitals (for the error bar of HSE06's gap), in VASP at 500 eV, 51 atoms of F3-1 (P1), 2 k-points, 244 bands: 101 s on 16 CPU cores (AMD EPYC)
r²SCAN, self-consistent (for the error bar of HSE06's gap), in VASP at 500 eV, 51 atoms of F3-1 (P1), 2 k-points, 244 bands: 174 s on 16 CPU cores (AMD EPYC)
r²SCAN, continued with the band edges' points (for the error bar of HSE06's gap), in VASP at 500 eV, 51 atoms of F3-1 (P1), 3 k-points, 244 bands: 226 s on 16 CPU cores (AMD EPYC)
HSE06, self-consistent from converged r²SCAN orbitals (for the error bar of HSE06's gap), in VASP at 500 eV, 51 atoms of F3-1 (P1), 3 k-points, 256 bands: 1204 s on 16 CPU cores (AMD EPYC)
Rough PBE steps, only to start the orbitals (for the spin–orbit change), in VASP at 500 eV, 51 atoms of F3-1 (P1), 2 k-points, 244 bands: 79 s on 16 CPU cores (AMD EPYC)
r²SCAN, self-consistent (for the spin–orbit change), in VASP at 500 eV, 51 atoms of F3-1 (P1), 2 k-points, 244 bands: 128 s on 16 CPU cores (AMD EPYC)
r²SCAN, continued with the band edges' points (for the spin–orbit change), in VASP at 500 eV, 51 atoms of F3-1 (P1), 3 k-points, 244 bands: 228 s on 16 CPU cores (AMD EPYC)
Rough PBE steps, only to start the orbitals of spinors (for the spin–orbit change), in VASP at 500 eV, 51 atoms of F3-1 (P1), 2 k-points, 488 bands: 391 s on 16 CPU cores (AMD EPYC)
r²SCAN with spin–orbit coupling, self-consistent (for the spin–orbit change), in VASP at 500 eV, 51 atoms of F3-1 (P1), 2 k-points, 488 bands: 876 s on 16 CPU cores (AMD EPYC)
r²SCAN with spin–orbit coupling, continued with the band edges' points (for the spin–orbit change), in VASP at 500 eV, 51 atoms of F3-1 (P1), 3 k-points, 488 bands: 810 s on 16 CPU cores (AMD EPYC)
